# HSE06 in a strained film for S2: Cr2SnCl10

Its self-consistent runs, the preliminary ones and those for corrections included. Energies and band edges depend on the cutoff and k-points, and different programs and functionals share no zero. A gap that is reported also takes in k-points off these meshes
| Program | Functional | Cutoff (eV) | Cell | Å³/atom | k-points | Energy (eV) | Band edges on its mesh (eV) | Pressure (GPa) | Largest force (eV/Å) |
| --- | --- | --- | --- | --- | --- | --- | --- | --- | --- |
| Our DFT code | r2scan+rvv10 (spin) | 500 | Cr8Sn4Cl40 | 27.712 | 13 | −94587.47395 | 1.5951 4.1741 | 0.025 | 0.0013 |
| Our DFT code | r2scan+rvv10 (spin) | 500 | Cr8Sn4Cl40 | 27.990 | 13 | −94587.47058 | 1.5017 4.0838 | −0.063 | 0.0005 |
| Our DFT code | r2scan+rvv10 (spin) | 500 | Cr8Sn4Cl40 | 27.990 | 13 | −94587.45766 | 1.4951 4.0606 | −0.150 | 0.0007 |
| Our DFT code | r2scan+rvv10 (spin) | 500 | Cr8Sn4Cl40 | 27.990 | 13 | −94587.45913 | 1.5008 4.0683 | −0.151 | 0.0008 |
| Our DFT code | r2scan+rvv10 (spin) | 500 | Cr8Sn4Cl40 | 27.712 | 13 | −94587.46819 | 1.5917 4.1667 | −0.008 | 0.0013 |
| Our DFT code | r2scan+rvv10 (spin) | 500 | Cr8Sn4Cl40 | 27.497 | 13 | −94587.46256 | 1.6790 4.2614 | 0.193 | 0.0014 |
| Our DFT code | r2scan+rvv10 (spin) | 500 | Cr8Sn4Cl40 | 27.928 | 13 | −94587.46329 | 1.5118 4.0832 | −0.136 | 0.0014 |
| Our DFT code | hse06 (spin) | 500 | Cr8Sn4Cl40 | 27.712 | 4 | −94395.83580 | 0.5581 4.6472 |  |  |
| Our DFT code | r2scan+rvv10 (spin) | 500 | Cr8Sn4Cl40 | 27.497 | 13 | −94587.46256 | 1.6791 4.2613 |  |  |
| Our DFT code | r2scan+rvv10 (spin) | 500 | Cr8Sn4Cl40 | 27.712 | 13 | −94587.47395 | 1.5951 4.1740 |  |  |
| Our DFT code | r2scan+rvv10 (spin) | 500 | Cr8Sn4Cl40 | 27.928 | 13 | −94587.46329 | 1.5118 4.0831 |  |  |
| Our DFT code | hse06 (spin) | 500 | Cr8Sn4Cl40 | 27.497 | 4 | −94395.75003 | 0.6482 4.7422 |  |  |
| Our DFT code | hse06 (spin) | 500 | Cr8Sn4Cl40 | 27.712 | 4 | −94395.84068 | 0.5599 4.6496 |  |  |
| Our DFT code | hse06 (spin) | 500 | Cr8Sn4Cl40 | 27.928 | 4 | −94395.90885 | 0.4726 4.5551 |  |  |
